# A search for the first reaction for S3: Sr5Ge2Cl2

Its self-consistent runs, the preliminary ones and those for corrections included. Energies and band edges depend on the cutoff and k-points, and different programs and functionals share no zero
| Program | Functional | Cutoff (eV) | Cell | Å³/atom | k-points | Energy (eV) | Pressure (GPa) | Largest force (eV/Å) |
| --- | --- | --- | --- | --- | --- | --- | --- | --- |
| VASP | r2scan+rvv10 (spin) | 500 | Sr1Cl2 | 28.430 | 8 | −39.74294 |  | 0.0000 |
| VASP | r2scan+rvv10 | 600 | Sr1Cl2 | 27.998 | 8 | −39.74831 | −0.010 | 0.0000 |
| VASP | r2scan+rvv10 | 600 | Sr1Cl2 | 27.998 | 16 | −39.74834 | 0.054 | 0.0000 |
| VASP | r2scan+rvv10 (spin) | 500 | Sr8Ge4 | 33.486 | 6 | −218.10864 |  | 0.0395 |
| VASP | r2scan+rvv10 | 600 | Sr8Ge4 | 33.112 | 6 | −218.11987 | −0.012 | 0.0045 |
| VASP | r2scan+rvv10 | 600 | Sr8Ge4 | 33.112 | 18 | −218.18516 | 0.043 | 0.0108 |
| VASP | r2scan+rvv10 (spin) | 500 | Sr4Cl8 | 25.865 | 9 | −159.07157 |  | 0.0276 |
| VASP | r2scan+rvv10 | 600 | Sr4Cl8 | 25.288 | 6 | −159.10204 | 0.018 | 0.0057 |
| VASP | r2scan+rvv10 | 600 | Sr4Cl8 | 25.288 | 20 | −159.10289 | 0.094 | 0.0059 |
| VASP | r2scan+rvv10 (spin) | 500 | Sr2Ag4 | 25.532 | 11 | −115.61277 |  | 0.0606 |
| VASP | r2scan+rvv10 | 600 | Sr2Ag4 | 25.162 | 13 | −115.71070 | −0.011 | 0.0025 |
| VASP | r2scan+rvv10 (spin) | 500 | Sr2Ag4 | 25.162 | 37 | −115.66865 |  | 0.0501 |
| VASP | r2scan+rvv10 | 500 | Sr2Ag4 | 25.162 | 37 | −115.66863 |  | 0.0548 |
| VASP | r2scan+rvv10 | 600 | Sr2Ag4 | 25.162 | 59 | −115.73728 | −0.086 | 0.0729 |
| VASP | r2scan+rvv10 (spin) | 500 | Sr2Ge2 | 28.813 | 16 | −68.96203 |  | 0.1327 |
| VASP | r2scan+rvv10 | 600 | Sr2Ge2 | 28.523 | 18 | −68.97629 | 0.003 | 0.0074 |
| VASP | r2scan+rvv10 | 600 | Sr2Ge2 | 28.523 | 180 | −68.96273 | −0.113 | 0.0827 |
| VASP | r2scan+rvv10 (spin) | 500 | Sr10Cl20 | 27.607 | 5 | −397.52460 |  | 0.0449 |
| VASP | r2scan+rvv10 | 600 | Sr10Cl20 | 26.909 | 3 | −397.60434 | 0.050 | 0.0081 |
| VASP | r2scan+rvv10 | 600 | Sr10Cl20 | 26.909 | 8 | −397.60820 | 0.094 | 0.0077 |
| VASP | r2scan+rvv10 (spin) | 500 | Sr6Ag3Ge5 | 27.185 | 6 | −249.00532 |  | 0.1747 |
| VASP | r2scan+rvv10 | 600 | Sr6Ag3Ge5 | 26.688 | 9 | −249.05868 | 0.039 | 0.0119 |
| VASP | r2scan+rvv10 | 600 | Sr6Ag3Ge5 | 26.688 | 43 | −249.08612 | 0.014 | 0.0643 |
